# A molecule's splitting by DFT for F1-1: Lu6GeAu

Its self-consistent runs, the preliminary ones and those for corrections included. Energies and band edges depend on the cutoff and k-points, and different programs and functionals share no zero. A gap that is reported also takes in k-points off these meshes
| Program | Functional | Cutoff (eV) | Cell | Å³/atom | k-points | Energy (eV) | Band edges on its mesh (eV) | Pressure (GPa) | Largest force (eV/Å) |
| --- | --- | --- | --- | --- | --- | --- | --- | --- | --- |
| Our DFT code | r2scan | 500 | Lu24Au4Ge4 | 25.677 | 6 | −423730.53795 |  | 0.428 | 0.0372 |
| Our DFT code | r2scan | 500 | Lu24Au4Ge4 | 25.867 | 16 | −423730.52764 |  | −0.001 | 0.0029 |
| Our DFT code | r2scan | 500 | Lu24Au4Ge4 | 25.867 | 30 | −423730.52576 |  | 0.001 | 0.0079 |
| Our DFT code | r2scan | 500 | Lu24Au4Ge4 | 66.183 | 6 | −423715.76917 |  | −0.457 | 0.3324 |
| Our DFT code | r2scan | 500 | H2 | 975.000 | 1 | −31.89127 | −10.8019 0.0807 | 0.000 | 0.0089 |
| Our DFT code | r2scan | 500 | Lu24Au4Ge4H2 | 62.290 | 6 | −423747.67556 |  | −0.477 | 0.3410 |
| Our DFT code | r2scan | 500 | Lu24Au4Ge4 | 66.183 | 6 | −423715.76584 |  | −0.461 | 0.3340 |
| Our DFT code | r2scan | 500 | Lu24Au4Ge4H2 | 62.290 | 6 | −423747.71966 |  | −0.482 | 0.3593 |
| Our DFT code | r2scan | 500 | Lu24Au4Ge4 | 66.183 | 6 | −423715.76583 |  | −0.461 | 0.3340 |
| Our DFT code | r2scan | 500 | Lu24Au4Ge4H2 | 62.290 | 6 | −423747.74003 |  | −0.451 | 0.3658 |
| Our DFT code | r2scan | 500 | Lu24Au4Ge4H2 | 62.290 | 6 | −423747.74700 |  | −0.467 | 0.3579 |
| Our DFT code | r2scan | 500 | Lu24Au4Ge4H2 | 62.290 | 6 | −423747.74198 |  | −0.457 | 0.3514 |
| Our DFT code | r2scan | 500 | Lu24Au4Ge4H2 | 62.290 | 6 | −423747.74306 |  | −0.469 | 0.3498 |
| Our DFT code | r2scan | 500 | Lu24Au4Ge4H2 | 62.290 | 6 | −423747.75778 |  | −0.483 | 0.3594 |
| Our DFT code | r2scan | 500 | Lu24Au4Ge4H2 | 62.290 | 6 | −423747.72194 |  | −0.462 | 0.4554 |
| Our DFT code | r2scan | 500 | Lu24Au4Ge4H2 | 62.290 | 6 | −423747.72765 |  | −0.442 | 0.4304 |
| Our DFT code | r2scan | 500 | Lu24Au4Ge4H2 | 62.290 | 6 | −423747.72672 |  | −0.458 | 0.4073 |
| Our DFT code | r2scan | 500 | Lu24Au4Ge4H2 | 62.290 | 6 | −423747.71963 |  | −0.456 | 0.4163 |
| Our DFT code | r2scan | 500 | Lu24Au4Ge4H2 | 62.290 | 6 | −423747.71575 |  | −0.453 | 0.4227 |
| Our DFT code | r2scan | 500 | Lu24Au4Ge4H2 | 62.290 | 6 | −423747.71796 |  | −0.456 | 0.4097 |
| Our DFT code | r2scan | 500 | Lu24Au4Ge4H2 | 62.290 | 6 | −423747.72007 |  | −0.454 | 0.3890 |
| Our DFT code | r2scan | 500 | Lu24Au4Ge4H2 | 62.290 | 6 | −423747.72281 |  | −0.457 | 0.3939 |
| Our DFT code | r2scan | 500 | Lu24Au4Ge4H2 | 62.290 | 6 | −423747.72783 |  | −0.462 | 0.3775 |
| Our DFT code | r2scan | 500 | Lu24Au4Ge4H2 | 62.290 | 6 | −423747.68835 |  | −0.489 | 0.3057 |
| Our DFT code | r2scan | 500 | Lu24Au4Ge4H2 | 62.290 | 6 | −423747.77686 |  | −0.529 | 0.3812 |
| Our DFT code | r2scan | 500 | Lu24Au4Ge4H2 | 62.290 | 6 | −423748.00842 |  | −0.577 | 0.9357 |
| Our DFT code | r2scan | 500 | Lu24Au4Ge4H2 | 62.290 | 6 | −423748.49916 |  | −0.619 | 1.6234 |
| Our DFT code | r2scan | 500 | Lu24Au4Ge4H2 | 62.290 | 6 | −423747.66437 |  | −0.465 | 0.3344 |
| Our DFT code | r2scan | 500 | Lu24Au4Ge4H2 | 62.290 | 6 | −423747.66797 |  | −0.466 | 0.3347 |
| Our DFT code | r2scan | 500 | Lu24Au4Ge4H2 | 62.290 | 6 | −423747.67291 |  | −0.467 | 0.3352 |
| Our DFT code | r2scan | 500 | Lu24Au4Ge4H2 | 62.290 | 6 | −423747.68304 |  | −0.468 | 0.3364 |
| Our DFT code | r2scan | 500 | Lu24Au4Ge4H2 | 62.290 | 6 | −423747.69612 |  | −0.466 | 0.3542 |
| Our DFT code | r2scan | 500 | Lu24Au4Ge4H2 | 62.290 | 6 | −423747.72912 |  | −0.482 | 0.3724 |
| Our DFT code | r2scan | 500 | Lu24Au4Ge4H2 | 62.290 | 6 | −423747.74357 |  | −0.482 | 0.3724 |
| Our DFT code | r2scan | 500 | Lu24Au4Ge4H2 | 62.290 | 6 | −423747.72483 |  | −0.455 | 0.3472 |
| Our DFT code | r2scan | 500 | Lu24Au4Ge4H2 | 62.290 | 6 | −423747.71490 |  | −0.459 | 0.3442 |
| Our DFT code | r2scan | 500 | Lu24Au4Ge4H2 | 62.290 | 6 | −423747.69291 |  | −0.462 | 0.3325 |
| Our DFT code | r2scan | 500 | Lu24Au4Ge4H2 | 62.290 | 6 | −423747.69330 |  | −0.460 | 0.3418 |
| Our DFT code | r2scan | 500 | Lu24Au4Ge4H2 | 62.290 | 6 | −423747.70083 | 3.7647 3.7682 | −0.476 | 0.3562 |
| Our DFT code | r2scan | 500 | Lu24Au4Ge4H2 | 62.290 | 6 | −423747.83139 |  | −0.546 | 0.6811 |
| Our DFT code | r2scan | 500 | Lu24Au4Ge4H2 | 62.290 | 6 | −423748.50706 |  | −0.617 | 1.7777 |
| Our DFT code | r2scan | 500 | Lu24Au4Ge4H2 | 62.290 | 6 | −423747.68522 |  | −0.482 | 1.0699 |
| Our DFT code | r2scan | 500 | Lu24Au4Ge4H2 | 62.290 | 6 | −423747.72970 |  | −0.451 | 0.3373 |
| Our DFT code | r2scan | 500 | Lu24Au4Ge4H2 | 62.290 | 6 | −423747.73083 |  | −0.447 | 0.3381 |
| Our DFT code | r2scan | 500 | Lu24Au4Ge4H2 | 62.290 | 6 | −423747.72920 |  | −0.446 | 0.3389 |
| Our DFT code | r2scan | 500 | Lu24Au4Ge4H2 | 62.290 | 6 | −423747.72135 |  | −0.464 | 0.3380 |
| Our DFT code | r2scan | 500 | Lu24Au4Ge4H2 | 62.290 | 6 | −423747.71875 |  | −0.460 | 0.3459 |
| Our DFT code | r2scan | 500 | Lu24Au4Ge4H2 | 62.290 | 6 | −423747.71747 |  | −0.452 | 0.3469 |
| Our DFT code | r2scan | 500 | Lu24Au4Ge4H2 | 62.290 | 6 | −423747.71506 |  | −0.455 | 0.3491 |
| Our DFT code | r2scan | 500 | Lu24Au4Ge4H2 | 62.290 | 6 | −423747.71083 |  | −0.459 | 0.3556 |
| Our DFT code | r2scan | 500 | Lu24Au4Ge4H2 | 62.290 | 6 | −423747.66431 |  | −0.464 | 0.3342 |
| Our DFT code | r2scan | 500 | Lu24Au4Ge4H2 | 62.290 | 6 | −423747.66813 |  | −0.465 | 0.3343 |
| Our DFT code | r2scan | 500 | Lu24Au4Ge4H2 | 62.290 | 6 | −423747.67078 |  | −0.465 | 0.3344 |
| Our DFT code | r2scan | 500 | Lu24Au4Ge4H2 | 62.290 | 6 | −423747.67747 |  | −0.466 | 0.3348 |
| Our DFT code | r2scan | 500 | Lu24Au4Ge4H2 | 62.290 | 6 | −423747.69574 |  | −0.467 | 0.3361 |
| Our DFT code | r2scan | 500 | Lu24Au4Ge4H2 | 62.290 | 6 | −423747.71680 |  | −0.460 | 0.3660 |
| Our DFT code | r2scan | 500 | Lu24Au4Ge4H2 | 62.290 | 6 | −423747.70971 |  | −0.446 | 0.5913 |
| Our DFT code | r2scan | 500 | Lu24Au4Ge4H2 | 62.290 | 6 | −423747.69570 |  | −0.437 | 0.7933 |
| Our DFT code | r2scan | 500 | Lu24Au4Ge4H2 | 62.290 | 6 | −423747.68023 |  | −0.432 | 1.0169 |
| Our DFT code | r2scan | 500 | Lu24Au4Ge4H2 | 62.290 | 6 | −423747.68035 |  | −0.474 | 0.5958 |
| Our DFT code | r2scan | 500 | Lu24Au4Ge4H2 | 62.290 | 6 | −423747.62580 |  | −0.469 | 0.5046 |
| Our DFT code | r2scan | 500 | Lu24Au4Ge4H2 | 62.290 | 6 | −423747.67045 |  | −0.482 | 0.4484 |
| Our DFT code | r2scan | 500 | Lu24Au4Ge4H2 | 62.290 | 6 | −423747.79900 |  | −0.558 | 0.4305 |
| Our DFT code | r2scan | 500 | Lu24Au4Ge4H2 | 62.290 | 6 | −423748.27411 |  | −0.545 | 1.4765 |
| Our DFT code | r2scan | 500 | Lu24Au4Ge4H2 | 62.290 | 6 | −423747.66203 |  | −0.474 | 0.6863 |
| Our DFT code | r2scan | 500 | Lu24Au4Ge4H2 | 62.290 | 6 | −423747.68708 |  | −0.458 | 0.3192 |
| Our DFT code | r2scan | 500 | Lu24Au4Ge4H2 | 62.290 | 6 | −423747.69894 |  | −0.477 | 0.7736 |
| Our DFT code | r2scan | 500 | Lu24Au4Ge4H2 | 62.290 | 6 | −423747.71347 |  | −0.453 | 0.3256 |
| Our DFT code | r2scan | 500 | Lu24Au4Ge4H2 | 62.290 | 6 | −423747.71952 |  | −0.447 | 0.3259 |
| Our DFT code | r2scan | 500 | Lu24Au4Ge4H2 | 62.290 | 6 | −423747.72224 |  | −0.448 | 0.3323 |
| Our DFT code | r2scan | 500 | Lu24Au4Ge4H2 | 62.290 | 6 | −423747.72354 |  | −0.443 | 0.3348 |
| Our DFT code | r2scan | 500 | Lu24Au4Ge4H2 | 62.290 | 6 | −423747.72380 |  | −0.444 | 0.3365 |
| Our DFT code | r2scan | 500 | Lu24Au4Ge4H2 | 62.290 | 6 | −423747.72367 |  | −0.442 | 0.3391 |
| Our DFT code | r2scan | 500 | Lu24Au4Ge4H2 | 62.290 | 6 | −423747.72142 |  | −0.441 | 0.3415 |
| Our DFT code | r2scan | 500 | Lu24Au4Ge4H2 | 62.290 | 6 | −423747.72119 |  | −0.437 | 0.3411 |
| Our DFT code | r2scan | 500 | Lu24Au4Ge4H2 | 62.290 | 6 | −423747.72062 |  | −0.440 | 0.3418 |
| Our DFT code | r2scan | 500 | Lu24Au4Ge4H2 | 62.290 | 6 | −423747.72226 |  | −0.442 | 0.3407 |
| Our DFT code | r2scan | 500 | Lu24Au4Ge4H2 | 62.290 | 6 | −423747.66037 |  | −0.464 | 0.3344 |
| Our DFT code | r2scan | 500 | Lu24Au4Ge4H2 | 62.290 | 6 | −423747.66209 |  | −0.464 | 0.3347 |
| Our DFT code | r2scan | 500 | Lu24Au4Ge4H2 | 62.290 | 6 | −423747.66552 |  | −0.464 | 0.3351 |
| Our DFT code | r2scan | 500 | Lu24Au4Ge4H2 | 62.290 | 6 | −423747.67339 |  | −0.465 | 0.3357 |
| Our DFT code | r2scan | 500 | Lu24Au4Ge4H2 | 62.290 | 6 | −423747.69370 |  | −0.467 | 0.3362 |
| Our DFT code | r2scan | 500 | Lu24Au4Ge4H2 | 62.290 | 6 | −423747.72565 |  | −0.465 | 0.3989 |
| Our DFT code | r2scan | 500 | Lu24Au4Ge4H2 | 62.290 | 6 | −423747.75274 |  | −0.453 | 0.6532 |
| Our DFT code | r2scan | 500 | Lu24Au4Ge4H2 | 62.290 | 6 | −423747.73405 |  | −0.431 | 1.0121 |
| Our DFT code | r2scan | 500 | Lu24Au4Ge4H2 | 62.290 | 6 | −423747.70542 |  | −0.416 | 1.3778 |
| Our DFT code | r2scan | 500 | Lu24Au4Ge4H2 | 62.290 | 6 | −423747.70132 |  | −0.425 | 1.5700 |
| Our DFT code | r2scan | 500 | Lu24Au4Ge4H2 | 62.290 | 6 | −423747.69958 |  | −0.438 | 1.7166 |
| Our DFT code | r2scan | 500 | Lu24Au4Ge4H2 | 62.290 | 6 | −423747.70654 |  | −0.448 | 2.0111 |
| Our DFT code | r2scan | 500 | Lu24Au4Ge4H2 | 62.290 | 6 | −423747.93255 |  | −0.528 | 0.6882 |
| Our DFT code | r2scan | 500 | Lu24Au4Ge4H2 | 62.290 | 6 | −423748.54823 |  | −0.593 | 1.6800 |
| Our DFT code | r2scan | 500 | Lu24Au4Ge4H2 | 62.290 | 6 | −423747.78626 |  | −0.495 | 0.3800 |
| Our DFT code | r2scan | 500 | Lu24Au4Ge4H2 | 62.290 | 6 | −423747.78439 |  | −0.477 | 0.3700 |
| Our DFT code | r2scan | 500 | Lu24Au4Ge4H2 | 62.290 | 6 | −423747.78186 |  | −0.493 | 0.3715 |
| Our DFT code | r2scan | 500 | Lu24Au4Ge4H2 | 62.290 | 6 | −423747.78052 |  | −0.484 | 0.3638 |
| Our DFT code | r2scan | 500 | Lu24Au4Ge4H2 | 62.290 | 6 | −423747.77732 |  | −0.479 | 0.3582 |
| Our DFT code | r2scan | 500 | Lu24Au4Ge4H2 | 62.290 | 6 | −423747.77661 |  | −0.478 | 0.3532 |
| Our DFT code | r2scan | 500 | Lu24Au4Ge4H2 | 62.290 | 6 | −423747.77936 |  | −0.481 | 0.3560 |
| Our DFT code | r2scan | 500 | Lu24Au4Ge4H2 | 62.290 | 6 | −423747.66604 |  | −0.465 | 0.3352 |
| Our DFT code | r2scan | 500 | Lu24Au4Ge4H2 | 62.290 | 6 | −423747.66607 |  | −0.465 | 0.3359 |
| Our DFT code | r2scan | 500 | Lu24Au4Ge4H2 | 62.290 | 6 | −423747.66433 |  | −0.465 | 0.3368 |
| Our DFT code | r2scan | 500 | Lu24Au4Ge4H2 | 62.290 | 6 | −423747.66108 |  | −0.466 | 0.3383 |
| Our DFT code | r2scan | 500 | Lu24Au4Ge4H2 | 62.290 | 6 | −423747.65427 |  | −0.465 | 0.3389 |
| Our DFT code | r2scan | 500 | Lu24Au4Ge4H2 | 62.290 | 6 | −423747.64378 |  | −0.465 | 0.3404 |
| Our DFT code | r2scan | 500 | Lu24Au4Ge4H2 | 62.290 | 6 | −423747.63630 |  | −0.468 | 0.4839 |
| Our DFT code | r2scan | 500 | Lu24Au4Ge4H2 | 62.290 | 6 | −423747.63479 |  | −0.476 | 0.6801 |
| Our DFT code | r2scan | 500 | Lu24Au4Ge4H2 | 62.290 | 6 | −423747.66866 |  | −0.545 | 0.4536 |
| Our DFT code | r2scan | 500 | Lu24Au4Ge4H2 | 62.290 | 6 | −423747.76829 |  | −0.626 | 0.5106 |
| Our DFT code | r2scan | 500 | Lu24Au4Ge4H2 | 62.290 | 6 | −423748.04536 |  | −0.653 | 0.9365 |
| Our DFT code | r2scan | 500 | Lu24Au4Ge4H2 | 62.290 | 6 | −423748.60555 |  | −0.662 | 1.6130 |
| Our DFT code | r2scan | 500 | Lu24Au4Ge4H2 | 62.290 | 6 | −423747.64716 |  | −0.470 | 0.4053 |
| Our DFT code | r2scan | 500 | Lu24Au4Ge4H2 | 62.290 | 6 | −423747.64592 |  | −0.489 | 0.4613 |
| Our DFT code | r2scan | 500 | Lu24Au4Ge4H2 | 62.290 | 6 | −423747.65131 |  | −0.475 | 0.4025 |
| Our DFT code | r2scan | 500 | Lu24Au4Ge4H2 | 62.290 | 6 | −423747.65322 |  | −0.472 | 0.3980 |
| Our DFT code | r2scan | 500 | Lu24Au4Ge4H2 | 62.290 | 6 | −423747.65474 |  | −0.475 | 0.3897 |
| Our DFT code | r2scan | 500 | Lu24Au4Ge4H2 | 62.290 | 6 | −423747.65562 |  | −0.488 | 0.3859 |
| Our DFT code | r2scan | 500 | Lu24Au4Ge4H2 | 62.290 | 6 | −423747.66563 |  | −0.465 | 0.3378 |
| Our DFT code | r2scan | 500 | Lu24Au4Ge4H2 | 62.290 | 6 | −423747.67217 |  | −0.466 | 0.3412 |
| Our DFT code | r2scan | 500 | Lu24Au4Ge4H2 | 62.290 | 6 | −423747.68356 |  | −0.467 | 0.3448 |
| Our DFT code | r2scan | 500 | Lu24Au4Ge4H2 | 62.290 | 6 | −423747.71014 |  | −0.469 | 0.3514 |
| Our DFT code | r2scan | 500 | Lu24Au4Ge4H2 | 62.290 | 6 | −423747.75362 |  | −0.465 | 0.4419 |
| Our DFT code | r2scan | 500 | Lu24Au4Ge4H2 | 62.290 | 6 | −423747.76929 |  | −0.453 | 0.7267 |
| Our DFT code | r2scan | 500 | Lu24Au4Ge4H2 | 62.290 | 6 | −423747.76041 |  | −0.453 | 0.7286 |
| Our DFT code | r2scan | 500 | Lu24Au4Ge4H2 | 62.290 | 6 | −423747.74900 |  | −0.451 | 0.7515 |
| Our DFT code | r2scan | 500 | Lu24Au4Ge4H2 | 62.290 | 6 | −423747.74964 |  | −0.491 | 0.3134 |
| Our DFT code | r2scan | 500 | Lu24Au4Ge4H2 | 62.290 | 6 | −423747.70875 |  | −0.477 | 0.3049 |
| Our DFT code | r2scan | 500 | Lu24Au4Ge4H2 | 62.290 | 6 | −423747.65378 |  | −0.470 | 0.3091 |
| Our DFT code | r2scan | 500 | Lu24Au4Ge4H2 | 62.290 | 6 | −423747.64355 |  | −0.474 | 0.3185 |
| Our DFT code | r2scan | 500 | Lu24Au4Ge4H2 | 62.290 | 6 | −423747.72739 |  | −0.499 | 0.3743 |
| Our DFT code | r2scan | 500 | Lu24Au4Ge4H2 | 62.290 | 6 | −423748.34865 |  | −0.591 | 1.5780 |
| Our DFT code | r2scan | 500 | Lu24Au4Ge4H2 | 62.290 | 6 | −423747.66409 |  | −0.450 | 0.4440 |
| Our DFT code | r2scan | 500 | Lu24Au4Ge4H2 | 62.290 | 6 | −423747.68101 |  | −0.432 | 0.4421 |
| Our DFT code | r2scan | 500 | Lu24Au4Ge4H2 | 62.290 | 6 | −423747.68966 |  | −0.436 | 0.4211 |
| Our DFT code | r2scan | 500 | Lu24Au4Ge4H2 | 62.290 | 6 | −423747.70058 |  | −0.453 | 0.4137 |
| Our DFT code | r2scan | 500 | Lu24Au4Ge4H2 | 62.290 | 6 | −423747.70552 |  | −0.451 | 0.4080 |
| Our DFT code | r2scan | 500 | Lu24Au4Ge4H2 | 62.290 | 6 | −423747.70703 |  | −0.442 | 0.4228 |
| Our DFT code | r2scan | 500 | Lu24Au4Ge4H2 | 62.290 | 6 | −423747.71145 |  | −0.447 | 0.4367 |
| Our DFT code | r2scan | 500 | Lu24Au4Ge4H2 | 62.290 | 6 | −423747.71311 |  | −0.457 | 0.4026 |
| Our DFT code | r2scan | 500 | Lu24Au4Ge4H2 | 62.290 | 6 | −423747.71115 |  | −0.444 | 0.4283 |
| Our DFT code | r2scan | 500 | Lu24Au4Ge4H2 | 62.290 | 6 | −423747.71710 |  | −0.456 | 0.4171 |
| Our DFT code | r2scan | 500 | Lu24Au4Ge4H2 | 62.290 | 6 | −423747.71886 |  | −0.463 | 0.3968 |
| Our DFT code | r2scan | 500 | Lu24Au4Ge4H2 | 62.290 | 6 | −423747.72038 |  | −0.462 | 0.3935 |
| Our DFT code | r2scan | 500 | Lu24Au4Ge4H2 | 62.290 | 6 | −423747.72435 |  | −0.468 | 0.3878 |
| Our DFT code | r2scan | 500 | Lu24Au4Ge4H2 | 62.290 | 6 | −423747.66141 |  | −0.464 | 0.3336 |
| Our DFT code | r2scan | 500 | Lu24Au4Ge4H2 | 62.290 | 6 | −423747.66285 |  | −0.464 | 0.3334 |
| Our DFT code | r2scan | 500 | Lu24Au4Ge4H2 | 62.290 | 6 | −423747.66583 |  | −0.465 | 0.3329 |
| Our DFT code | r2scan | 500 | Lu24Au4Ge4H2 | 62.290 | 6 | −423747.67095 |  | −0.464 | 0.3410 |
| Our DFT code | r2scan | 500 | Lu24Au4Ge4H2 | 62.290 | 6 | −423747.68811 |  | −0.484 | 0.3324 |
| Our DFT code | r2scan | 500 | Lu24Au4Ge4H2 | 62.290 | 6 | −423747.71823 |  | −0.485 | 0.3353 |
| Our DFT code | r2scan | 500 | Lu24Au4Ge4H2 | 62.290 | 6 | −423747.73583 |  | −0.494 | 0.4061 |
| Our DFT code | r2scan | 500 | Lu24Au4Ge4H2 | 62.290 | 6 | −423747.72981 |  | −0.458 | 0.3297 |
| Our DFT code | r2scan | 500 | Lu24Au4Ge4H2 | 62.290 | 6 | −423747.72613 |  | −0.478 | 0.3311 |
| Our DFT code | r2scan | 500 | Lu24Au4Ge4H2 | 62.290 | 6 | −423747.72950 |  | −0.471 | 0.3519 |
| Our DFT code | r2scan | 500 | Lu24Au4Ge4H2 | 62.290 | 6 | −423747.72015 |  | −0.460 | 0.3419 |
| Our DFT code | r2scan | 500 | Lu24Au4Ge4H2 | 62.290 | 6 | −423747.69115 |  | −0.472 | 0.3440 |
| Our DFT code | r2scan | 500 | Lu24Au4Ge4H2 | 62.290 | 6 | −423747.74858 |  | −0.535 | 0.6315 |
| Our DFT code | r2scan | 500 | Lu24Au4Ge4H2 | 62.290 | 6 | −423748.33103 |  | −0.596 | 1.7820 |
| Our DFT code | r2scan | 500 | Lu24Au4Ge4H2 | 62.290 | 6 | −423747.71499 |  | −0.462 | 0.3514 |
| Our DFT code | r2scan | 500 | Lu24Au4Ge4H2 | 62.290 | 6 | −423747.72378 |  | −0.452 | 0.3342 |
| Our DFT code | r2scan | 500 | Lu24Au4Ge4H2 | 62.290 | 6 | −423747.73027 |  | −0.457 | 0.3270 |
| Our DFT code | r2scan | 500 | Lu24Au4Ge4H2 | 62.290 | 6 | −423747.73632 |  | −0.469 | 0.3363 |
| Our DFT code | r2scan | 500 | Lu24Au4Ge4H2 | 62.290 | 6 | −423747.74160 |  | −0.462 | 0.3471 |
| Our DFT code | r2scan | 500 | Lu24Au4Ge4H2 | 62.290 | 6 | −423747.74595 |  | −0.465 | 0.3374 |
| Our DFT code | r2scan | 500 | Lu24Au4Ge4H2 | 62.290 | 6 | −423747.74873 |  | −0.467 | 0.3407 |
| Our DFT code | r2scan | 500 | Lu24Au4Ge4H2 | 62.290 | 6 | −423747.75084 |  | −0.466 | 0.3400 |
| Our DFT code | r2scan | 500 | Lu24Au4Ge4H2 | 62.290 | 6 | −423747.75646 |  | −0.479 | 0.3370 |
| Our DFT code | r2scan | 500 | Lu24Au4Ge4H2 | 62.290 | 6 | −423747.73576 |  | −0.474 | 0.3682 |
| Our DFT code | r2scan | 500 | Lu24Au4Ge4H2 | 62.290 | 6 | −423747.73799 |  | −0.470 | 0.3730 |
| Our DFT code | r2scan | 500 | Lu24Au4Ge4H2 | 62.290 | 6 | −423747.75069 |  | −0.484 | 0.3645 |
| Our DFT code | r2scan | 500 | Lu24Au4Ge4H2 | 62.290 | 6 | −423747.71592 |  | −0.449 | 0.4124 |
| Our DFT code | r2scan | 500 | Lu24Au4Ge4H2 | 62.290 | 6 | −423747.67566 |  | −0.432 | 0.5113 |
| Our DFT code | r2scan | 500 | Lu24Au4Ge4H2 | 62.290 | 6 | −423747.79431 |  | −0.471 | 0.3540 |
| Our DFT code | r2scan | 500 | Lu24Au4Ge4H2 | 62.290 | 6 | −423747.79439 |  | −0.469 | 0.3540 |
| Our DFT code | r2scan | 500 | Lu24Au4Ge4H2 | 62.290 | 6 | −423749.70647 |  | −0.444 | 0.3215 |
| Our DFT code | r2scan | 500 | Lu24Au4Ge4H2 | 62.290 | 14 | −423747.78058 |  | −0.475 | 0.3537 |
| Our DFT code | r2scan | 500 | Lu24Au4Ge4 | 66.183 | 12 | −423715.76883 |  | −0.458 | 0.3313 |
| Our DFT code | r2scan | 500 | Lu24Au4Ge4H2 | 62.290 | 14 | −423747.79623 |  | −0.465 | 0.3523 |
| Our DFT code | r2scan | 500 | Lu24Au4Ge4H2 | 62.290 | 14 | −423749.71109 |  | −0.441 | 0.3189 |

Further known sources of error: the slab's atoms that were held still.
